# Phonons of S203 in DFT: Se4Si3Cl4

Calculated with VASP (r²SCAN+rVV10) and phonopy.

## The displacements

| Run | Atom | Displacement (Å) | Energy above the undisplaced cell (meV) | Restoring force over displacement (eV/Å²) | Electronic steps |
| --- | --- | --- | --- | --- | --- |
| 1 | Si 1 | 0.0074 −0.0126 0.0137 | 3.16 | 15.836 | 9 |
| 2 | Si 5 | 0.0101 −0.0173 0.0000 | 4.30 | 19.803 | 9 |
| 3 | Si 5 | 0.0000 0.0000 0.0200 | 3.55 | 17.631 | 9 |
| 4 | Cl 13 | 0.0000 0.0000 0.0200 | 1.23 | 6.157 | 9 |
| 5 | Cl 13 | 0.0101 −0.0173 0.0000 | 2.44 | 12.124 | 9 |
| 6 | Cl 13 | 0.0101 0.0173 0.0000 | 0.74 | 2.701 | 9 |
| 7 | Se 29 | 0.0000 0.0000 0.0200 | 2.15 | 8.672 | 9 |
| 8 | Se 29 | 0.0101 −0.0173 0.0000 | 2.33 | 9.247 | 9 |
| 9 | Se 29 | 0.0101 0.0173 0.0000 | 2.54 | 8.208 | 9 |
| 10 | Si 1 | −0.0074 0.0126 −0.0137 | 3.05 | 15.023 | 9 |
| 11 | Si 5 | −0.0101 0.0173 0.0000 | 3.56 | 19.302 | 9 |
| 12 | Cl 13 | 0.0000 0.0000 −0.0200 | 1.24 | 6.014 | 9 |
| 13 | Cl 13 | −0.0101 0.0173 0.0000 | 2.60 | 12.867 | 9 |
| 14 | Cl 13 | −0.0101 −0.0173 0.0000 | 0.40 | 2.765 | 9 |
| 15 | Se 29 | 0.0000 0.0000 −0.0200 | 1.37 | 8.726 | 9 |
| 16 | Se 29 | −0.0101 0.0173 0.0000 | 1.49 | 9.625 | 9 |
| 17 | Se 29 | −0.0101 −0.0173 0.0000 | 0.86 | 8.535 | 9 |
| 18 | Si 5 | 0.0000 0.0000 −0.0200 | 3.55 | 17.631 | 9 |

## The run that the report quotes

```
DAV:   3    -0.463278519290E+03   -0.51989E-02   -0.24910E-01   376   0.930E-01    0.493E-01
DAV:   4    -0.463269679713E+03    0.88396E-02   -0.41015E-02   384   0.446E-01    0.208E-01
DAV:   5    -0.463269967080E+03   -0.28737E-03   -0.44605E-03   408   0.122E-01    0.113E-01
DAV:   6    -0.463269963921E+03    0.31592E-05   -0.22413E-04   400   0.368E-02    0.459E-02
DAV:   7    -0.463269966122E+03   -0.22009E-05   -0.48122E-05   440   0.168E-02    0.111E-02
DAV:   8    -0.463269968387E+03   -0.22652E-05   -0.42181E-06   304   0.521E-03    0.465E-03
DAV:   9    -0.463269968376E+03    0.11272E-07   -0.13057E-06   240   0.269E-03
   1 F= -.46326997E+03 E0= -.46326997E+03  d E =-.564168E-16
```

```
  FREE ENERGIE OF THE ION-ELECTRON SYSTEM (eV)
  ---------------------------------------------------
  free  energy   TOTEN  =      -463.26996838 eV

  energy  without entropy=     -463.26996838  energy(sigma->0) =     -463.26996838
 POSITION                                       TOTAL-FORCE (eV/Angst)
 -----------------------------------------------------------------------------------
      0.00000      0.00000      2.62988        -0.002344      0.000010      0.006868
      0.00000      0.00000      7.88963         0.000100     -0.000012     -0.002539
      5.66922      0.00000      5.25975         0.016665     -0.021206     -0.022687
      5.66922      0.00000      0.00000         0.016467      0.021455     -0.022847
      5.66922     -2.40110      2.60988        -0.054060      0.020063      0.352629
      5.66922     -2.40110      7.88963        -0.004392      0.019473     -0.014909
      5.66922      7.31908      5.25975         0.000926      0.018335      0.000008
      5.66922      7.31908      0.00000         0.000912      0.020598     -0.000011
      5.66922     -7.31908      5.25975        -0.002238     -0.016880     -0.002252
      5.66922     -7.31908      0.00000        -0.002222     -0.022031     -0.002242
      5.66922      2.40110      2.62988        -0.000424     -0.019440      0.009547
      5.66922      2.40110      7.88963         0.007223     -0.019469     -0.004404
      6.98349     -3.59132      1.62280         0.080701     -0.089767     -0.092618
      6.98349     -3.59132      6.88255        -0.007929     -0.004698      0.004176
      4.35496      6.12885      4.25268         0.007530     -0.006656      0.001078
      4.35496      6.12885      9.51243         0.006281     -0.006998      0.000151
      6.98349     -6.12885      4.25268        -0.005705      0.006222      0.001428
      6.98349     -6.12885      9.51243        -0.006418      0.007196      0.000451
      4.35496      3.59132      1.62280         0.006371      0.007551     -0.001971
      4.35496      3.59132      6.88255         0.006588      0.005077      0.002148
      4.35496     -6.12885      1.00707         0.008659      0.006249      0.000125
      4.35496     -6.12885      6.26683         0.007962      0.005217     -0.000850
      6.98349      3.59132      3.63695        -0.007963      0.004909     -0.003256
      6.98349      3.59132      8.89670        -0.007763      0.007397      0.000839
      4.35496     -3.59132      3.63695         0.090596      0.073263     -0.092817
      4.35496     -3.59132      8.89670         0.006433     -0.007766      0.002883
      6.98349      6.12885      1.00707        -0.006804     -0.005817     -0.000205
      6.98349      6.12885      6.26683        -0.008071     -0.005435     -0.001131
      7.09396     -1.27662      4.01142        -0.129496     -0.045914     -0.084630
      7.09396     -1.27662      9.27118        -0.065118     -0.010539     -0.012245
      9.91371     -1.27662      1.38155         0.064627     -0.012683     -0.020898
      9.91371     -1.27662      6.64130         0.063992     -0.010905     -0.018937
      1.42474      1.27662      1.38155        -0.063460      0.013019     -0.019420
      1.42474      1.27662      6.64130        -0.063715      0.011362     -0.018693
      4.24448      1.27662      4.01142         0.060860      0.016280     -0.023716
      4.24448      1.27662      9.27118         0.060777      0.009622     -0.015286
      9.91371      1.27662      3.87820         0.065026      0.011342      0.019652
      9.91371      1.27662      9.13796         0.064786      0.013008      0.020351
      7.09396      1.27662      1.24833        -0.067613      0.008019      0.015400
      7.09396      1.27662      6.50808        -0.067776      0.014762      0.023820
      4.24448     -1.27662      1.24833        -0.004954      0.024743     -0.048115
      4.24448     -1.27662      6.50808         0.063336     -0.013836      0.026850
      1.42474     -1.27662      3.87820        -0.063840     -0.011684      0.018159
      1.42474     -1.27662      9.13796        -0.064513     -0.013431      0.020118
 -----------------------------------------------------------------------------------
    total drift:                                0.000059     -0.000043     -0.000101
```

## Frequencies at the wave vectors that the supercell holds, in THz

(0.500, 0.000, 0.000): 1.07 1.07 1.68 1.68 1.78 1.78 1.88 1.88 1.96 1.96 2.12 2.12 2.35 2.35 2.70 2.70 2.84 2.84 2.90 2.90 3.18 3.18 3.35 3.35 3.49 3.49 3.71 3.71 4.15 4.15 4.74 4.74 4.88 4.88 5.27 5.27 5.63 5.63 5.63 5.63 5.91 5.91 7.12 7.12 8.31 8.31 8.40 8.40 11.34 11.34 12.35 12.35 13.62 13.62 13.70 13.70 13.86 13.86 15.72 15.72 15.75 15.75 17.21 17.21 17.45 17.45
